# Thermal conductivity of the lattice: LiAgH2O2, polymorph S420

The nominal charges in LiAgH2O2 are Li +1, Ag +1, H +1 and O -2.

Thermal conductivity of the lattice of polymorph S420, from three-phonon and isotope scattering in the learned potential (phono3py, relaxation times, with the terms between branches)
| T (K) | Mean over directions (W/(m K)) | Share from coherence between branches |
| --- | --- | --- |
| 100 | 1.95 | 26% |
| 200 | 1.58 | 49% |
| 300 | 1.50 | 63% |
| 600 | 1.45 | 80% |
| 900 | 1.44 | 86% |

At 300 K, in W/(m K)
| Mean | Error bar | Along a | Along b | Along c | Mean with 30 nm grains |
| --- | --- | --- | --- | --- | --- |
| 1.5 | ±0.4 | 1.22 | 1.57 | 1.74 | 1.43 |

Sources of the error bar of S420, added in quadrature
| Source | Arithmetic | Change (W/(m K)) |
| --- | --- | --- |
| Mesh, carried on to an endless one | (1.503 − 1.369)/(∛(252/100) − 1) | 0.371 |
| Range of the constants | 1.367 − 1.369 | −0.002 |

Diffusivity κ/C and effusivity √(κC) of S420, from the mean conductivity and the harmonic heat capacity
| T (K) | κ (W/(m K)) | C (MJ/(m³ K)) | Diffusivity (mm²/s) | Effusivity (W √s/(m² K)) |
| --- | --- | --- | --- | --- |
| 100 | 1.95 | 1.25 | 1.55 | 1560 |
| 300 | 1.50 | 2.71 | 0.554 | 2020 |
| 600 | 1.45 | 3.40 | 0.426 | 2220 |

The modes of S420 at 300 K, with medians weighted by the heat carried as particles
| Median frequency (THz) | Speed (km/s) | Lifetime (ps) | Mean free path (nm) |
| --- | --- | --- | --- |
| 2.1 | 1.85 | 0.94 | 1.2 |

Anharmonicity of S420
| T (K) | Width ÷ frequency, capped at 100%, mean by heat capacity | Heat capacity in overdamped modes | Anharmonic share of the rms force |
| --- | --- | --- | --- |
| 100 | 4.3% | 0.0% | 50% |
| 300 | 12.8% | 0.2% | 59% |
| 600 | 24.9% | 1.0% | 75% |

Limits and warnings
The bar is the mean's alone, and covers the mesh and the range of the third-order constants, but those constants weren't tested against DFT for S420. It doesn't cover the harmonic supercell's size, four-phonon scattering, the shift of frequencies with temperature or defects, which may matter more.
In S420 the modes' widths at 300 K average 13% of their frequencies, counting none as over 100%, and modes wider than their frequency hold 0.2% of the heat capacity. The theory takes the widths to be small, so the value is far rougher than its bar.
With the force constants interpolated between the supercell's own wave vectors, S420 has imaginary modes down to 0.19i THz, which are left out of any sum that meets them. At q = (1/8, 0, 0) in the conventional cell's reciprocal axes, interpolation gives 0.19i THz, and a supercell that holds that wave vector gives 0.32 THz. So that mode is an artefact of the interpolation.
In S420 50% of the rms force at 100 K isn't harmonic, so its values at that temperature and above are rough.
No separate long-range electric term is added to the phonons, so the splitting of longitudinal from transverse optical modes is missing at Γ and rough near it.
The values are for a perfect crystal, and assume that the phase survives at each temperature.

Wall time and hardware
The test of anharmonicity, the third-order constants and phono3py's three runs, in the learned potential, for S420 (24 atoms in the cell): 441 s on one H100 and 20 CPU cores, both shared with up to five other calculations.




